# Self-consistent phonons for F1-1: Lu6GeAu

Its self-consistent runs, the preliminary ones and those for corrections included. Energies and band edges depend on the cutoff and k-points, and different programs and functionals share no zero
| Program | Functional | Cutoff (eV) | Cell | Å³/atom | k-points | Energy (eV) | Pressure (GPa) | Largest force (eV/Å) |
| --- | --- | --- | --- | --- | --- | --- | --- | --- |
| Our DFT code | r2scan+rvv10 | 500 | Lu24Au4Ge4 | 25.677 | 6 | −423646.01611 | −0.590 | 0.0323 |
| Our DFT code | r2scan+rvv10 | 500 | Lu24Au4Ge4 | 25.456 | 16 | −423646.01067 | −0.003 | 0.0066 |
| Our DFT code | r2scan+rvv10 | 500 | Lu24Au4Ge4 | 25.456 | 30 | −423646.00811 | −0.001 | 0.0124 |
| Our DFT code | r2scan+rvv10 | 500 | Lu24Au4Ge4 | 25.456 | 16 | −423646.01666 | 0.009 | 0.0189 |
| Our DFT code | r2scan+rvv10 | 500 | Lu24Au4Ge4 | 25.766 | 16 | −423644.32515 | −0.323 | 1.6589 |
| Our DFT code | r2scan+rvv10 | 500 | Lu24Au4Ge4 | 25.766 | 16 | −423644.58409 | 0.218 | 1.5304 |
| Our DFT code | r2scan+rvv10 | 500 | Lu24Au4Ge4 | 25.766 | 16 | −423644.74748 | −0.142 | 1.1587 |
| Our DFT code | r2scan+rvv10 | 500 | Lu24Au4Ge4 | 25.766 | 16 | −423644.54271 | 0.031 | 1.1779 |
| Our DFT code | r2scan+rvv10 | 500 | Lu24Au4Ge4 | 25.766 | 16 | −423644.79306 | 0.013 | 0.9607 |
| Our DFT code | r2scan+rvv10 | 500 | Lu24Au4Ge4 | 25.766 | 16 | −423644.77035 | −0.437 | 1.7710 |
| Our DFT code | r2scan+rvv10 | 500 | Lu24Au4Ge4 | 25.766 | 16 | −423644.56773 | 0.283 | 1.8074 |
| Our DFT code | r2scan+rvv10 | 500 | Lu24Au4Ge4 | 25.766 | 16 | −423644.52336 | 0.013 | 1.9160 |
| Our DFT code | r2scan+rvv10 | 500 | Lu24Au4Ge4 | 25.766 | 16 | −423644.48352 | −0.663 | 1.3482 |
| Our DFT code | r2scan+rvv10 | 500 | Lu24Au4Ge4 | 25.766 | 16 | −423644.46028 | −0.224 | 1.4989 |
| Our DFT code | r2scan+rvv10 | 500 | Lu24Au4Ge4 | 25.766 | 16 | −423644.61912 | −0.486 | 1.2677 |
| Our DFT code | r2scan+rvv10 | 500 | Lu24Au4Ge4 | 25.766 | 16 | −423644.66977 | −0.217 | 1.3708 |
| Our DFT code | r2scan+rvv10 | 500 | Lu24Au4Ge4 | 25.766 | 16 | −423644.77250 | −0.311 | 1.0304 |
| Our DFT code | r2scan+rvv10 | 500 | Lu24Au4Ge4 | 25.766 | 16 | −423644.78730 | −0.222 | 1.2044 |
